# Searches of neighbouring compositions: Zr5Se4Xe12N24Cl12

DFT here is VASP in r²SCAN+rVV10. “The potential” is a learned interatomic potential.

ZrSe2Cl2, as DFT relaxed it:
C2/m; a 6.471, b 12.224, c 6.790, α 90.0, β 112.2, γ 90.0
Zr 4g 0.000 0.145 0.000
Se 4i 0.860 0.000 0.660
Se 4i 0.349 0.000 0.125
Cl 8j 0.778 0.216 0.237
Zr has 4 Cl at 2.55–2.67 Å; Se–Se contacts of 2.33 Å.

The relaxation of ZrSe2Cl2 on the coarser k-mesh, printed by the script:
step   energy/eV  volume/Å³  force/(eV/Å)  pressure/GPa  cycles
   1  -144.06817    243.968        0.2277         1.392       8
   2  -144.07686    248.873        0.2273         0.876      12
   3  -144.08905    248.895        0.0221         0.066      10
   4  -144.08931    248.722        0.0207         0.024      11
   5   -144.0895    248.719        0.0018         0.054      14

VASP's OSZICAR for ZrSe2Cl2, on the final 4×4×4 k-mesh:
       N       E                     dE             d eps       ncg     rms          rms(c)
DAV:   1    -0.144112331411E+03   -0.14411E+03   -0.33255E+00  2960   0.905E+00    0.204E+00
DAV:   2    -0.144092365381E+03    0.19966E-01   -0.81483E-02  4120   0.183E+00    0.118E+00
DAV:   3    -0.144087136631E+03    0.52288E-02   -0.35049E-02  3496   0.803E-01    0.369E-01
DAV:   4    -0.144087789550E+03   -0.65292E-03   -0.23130E-03  3712   0.233E-01    0.120E-01
DAV:   5    -0.144087754519E+03    0.35031E-04   -0.32687E-04  3424   0.887E-02    0.429E-02
DAV:   6    -0.144087765168E+03   -0.10649E-04   -0.65465E-05  3464   0.403E-02    0.821E-03
DAV:   7    -0.144087765273E+03   -0.10545E-06   -0.30834E-06  1912   0.112E-02
   1 F= -.14408777E+03 E0= -.14408777E+03  d E =-.134907E-16

XeN4, as DFT relaxed it:
P1; a 5.904, b 5.915, c 16.502, α 79.8, β 80.6, γ 90.0
Xe 0.244 0.551 0.901
Xe 0.745 0.051 0.900
Xe 0.152 0.952 0.099
Xe 0.652 0.452 0.100
N 0.556 0.222 0.421
N 0.825 0.252 0.580
N 0.328 0.666 0.578
N 0.054 0.857 0.422
N 0.991 0.168 0.573
N 0.432 0.359 0.427
N 0.935 0.711 0.427
N 0.492 0.759 0.572
N 0.265 0.202 0.727
N 0.390 0.066 0.725
N 0.131 0.435 0.273
N 0.010 0.294 0.274
N 0.632 0.793 0.275
N 0.509 0.932 0.273
N 0.893 0.707 0.725
N 0.764 0.571 0.727
N–N contacts of 1.10 Å.

The relaxation of XeN4 on the coarser k-mesh, printed by the script:
step   energy/eV  volume/Å³  force/(eV/Å)  pressure/GPa  cycles
   1  -238.02269    580.781        0.1494        -0.239       9
   2   -238.0281     569.23         0.138        -0.169      10
   3     -238.03    559.375        0.0128        -0.033      10

VASP's OSZICAR for XeN4, on the final 4×4×2 k-mesh:
       N       E                     dE             d eps       ncg     rms          rms(c)
DAV:   1    -0.238059594434E+03   -0.23806E+03   -0.34493E+00  4224   0.162E+01    0.168E+00
DAV:   2    -0.238032266808E+03    0.27328E-01   -0.97622E-02  4640   0.174E+00    0.915E-01
DAV:   3    -0.238030548412E+03    0.17184E-02   -0.42322E-02  5144   0.110E+00    0.186E-01
DAV:   4    -0.238030427857E+03    0.12055E-03   -0.18956E-03  4872   0.244E-01    0.834E-02
DAV:   5    -0.238030333812E+03    0.94045E-04   -0.16102E-04  4672   0.714E-02    0.134E-02
DAV:   6    -0.238030294344E+03    0.39468E-04   -0.32376E-05  4288   0.292E-02    0.870E-03
DAV:   7    -0.238030232942E+03    0.61401E-04   -0.56688E-05  4440   0.505E-02    0.510E-03
DAV:   8    -0.238030221589E+03    0.11354E-04   -0.37730E-05  4872   0.333E-02    0.423E-03
DAV:   9    -0.238030220343E+03    0.12462E-05   -0.52090E-06  2240   0.162E-02
   1 F= -.23803022E+03 E0= -.23803022E+03  d E =-.201051E-17

XeN2, as DFT relaxed it:
Ibca; a 5.945, b 6.030, c 22.057, α 90.0, β 90.0, γ 90.0
Xe 8e 0.500 0.750 0.821
N 16f 0.440 0.681 0.554
N–N contacts of 1.10 Å.

The relaxation of XeN2 on the coarser k-mesh, printed by the script:
step   energy/eV  volume/Å³  force/(eV/Å)  pressure/GPa  cycles
   1   -165.8433    407.862        0.1156        -0.175      10
   2  -165.84648    399.752        0.0995        -0.108      10
   3  -165.84785    395.349        0.0125        -0.024       8

VASP's OSZICAR for XeN2, on the final 4×4×2 k-mesh:
       N       E                     dE             d eps       ncg     rms          rms(c)
DAV:   1    -0.165855840750E+03   -0.16586E+03   -0.19876E+00  1672   0.143E+01    0.123E+00
DAV:   2    -0.165848564196E+03    0.72766E-02   -0.55084E-02  2144   0.130E+00    0.732E-01
DAV:   3    -0.165848200478E+03    0.36372E-03   -0.15517E-02  2296   0.762E-01    0.126E-01
DAV:   4    -0.165848076072E+03    0.12441E-03   -0.10173E-03  2248   0.202E-01    0.577E-02
DAV:   5    -0.165847974324E+03    0.10175E-03   -0.12984E-04  2048   0.574E-02    0.167E-02
DAV:   6    -0.165847922375E+03    0.51949E-04   -0.43038E-05  2104   0.286E-02    0.876E-03
DAV:   7    -0.165847868622E+03    0.53753E-04   -0.12279E-04  1992   0.453E-02    0.774E-03
DAV:   8    -0.165847870210E+03   -0.15872E-05   -0.17219E-05  1688   0.233E-02
   1 F= -.16584787E+03 E0= -.16584787E+03  d E =-.136102E-12

ZrSeCl3, as DFT relaxed it:
Pc; a 6.325, b 7.195, c 12.921, α 90.0, β 105.3, γ 90.0
Zr 2a 0.563 0.152 0.876
Zr 2a 0.809 0.154 0.648
Se 2a 0.513 0.381 0.702
Se 2a 0.859 0.381 0.823
Cl 2a 0.982 0.375 0.564
Cl 2a 0.686 0.100 0.262
Cl 2a 0.468 0.881 0.990
Cl 2a 0.186 0.032 0.762
Cl 2a 0.391 0.627 0.462
Cl 2a 0.904 0.884 0.534
Zr has 5 Cl at 2.36–2.61 Å; Se–Se contacts of 2.33 Å.

The relaxation of ZrSeCl3 on the coarser k-mesh, printed by the script:
step   energy/eV  volume/Å³  force/(eV/Å)  pressure/GPa  cycles
   1  -260.02309    557.979        0.2093         1.046       8
   2   -260.0305    569.192        0.2046         0.735      11
   3  -260.05167    567.237        0.0108         0.044      11

VASP's OSZICAR for ZrSeCl3, on the final 4×3×2 k-mesh:
       N       E                     dE             d eps       ncg     rms          rms(c)
DAV:   1    -0.260110029667E+03   -0.26011E+03   -0.68765E+00  2928   0.102E+01    0.345E+00
DAV:   2    -0.260061926337E+03    0.48103E-01   -0.20234E-01  3264   0.208E+00    0.189E+00
DAV:   3    -0.260049442985E+03    0.12483E-01   -0.91776E-02  2992   0.103E+00    0.495E-01
DAV:   4    -0.260050835747E+03   -0.13928E-02   -0.81302E-03  3400   0.337E-01    0.219E-01
DAV:   5    -0.260050768329E+03    0.67418E-04   -0.63296E-04  3208   0.108E-01    0.964E-02
DAV:   6    -0.260050728194E+03    0.40135E-04   -0.42907E-04  2960   0.665E-02    0.245E-02
DAV:   7    -0.260050724662E+03    0.35315E-05   -0.26407E-05  2448   0.236E-02
   1 F= -.26005072E+03 E0= -.26005072E+03  d E =-.829303E-12

Se, as DFT relaxed it:
P3221; a 4.321, b 4.321, c 5.025, α 90.0, β 90.0, γ 120.0
Se 3b 0.227 0.000 0.167
Se has 2 neighbours at 2.39 Å.

The relaxation of Se on the coarser k-mesh, printed by the script:
step  energy/eV  volume/Å³  force/(eV/Å)  pressure/GPa  cycles
   1  -42.43173     93.942        0.1435        -0.918       8
   2  -42.44611     92.073        0.1413        -0.785      10
   3  -42.48799      84.55        0.1591        -0.016      11
   4  -42.49432     79.294        0.0917         0.729      10
   5   -42.4967     81.234        0.0034         0.011      10

VASP's OSZICAR for Se, on the final 9×9×7 k-mesh:
       N       E                     dE             d eps       ncg     rms          rms(c)
DAV:   1    -0.424946337211E+02   -0.42495E+02   -0.27271E-01  3408   0.328E+00    0.180E-01
DAV:   2    -0.424967003052E+02   -0.20666E-02   -0.12193E-02  4392   0.531E-01    0.134E-01
DAV:   3    -0.424969755002E+02   -0.27519E-03   -0.60972E-04  3792   0.162E-01    0.247E-02
DAV:   4    -0.424969859573E+02   -0.10457E-04   -0.82491E-05  4392   0.472E-02    0.141E-02
DAV:   5    -0.424969899570E+02   -0.39997E-05   -0.12742E-05  3912   0.255E-02    0.354E-03
DAV:   6    -0.424969902250E+02   -0.26799E-06   -0.15070E-06  3768   0.547E-03
   1 F= -.42496990E+02 E0= -.42496990E+02  d E =-.401411E-13

N, as DFT relaxed it:
P42/mnm; a 3.963, b 3.963, c 5.140, α 90.0, β 90.0, γ 90.0
N 4f 0.902 0.902 0.000
N–N contacts of 1.10 Å.

The relaxation of N on the coarser k-mesh, printed by the script:
step  energy/eV  volume/Å³  force/(eV/Å)  pressure/GPa  cycles
   1  -36.09055     89.163        0.7985          0.74       8
   2   -36.0929     87.388        0.8177         0.817       9
   3  -36.09998     82.655        0.3877         0.419       8
   4  -36.10111     82.069        0.0048        -0.115       8
   5  -36.10132     81.142        0.0217        -0.126       8
   6  -36.10168     80.093        0.0029        -0.033       7
   7  -36.10164     80.718        0.0047        -0.097       9

VASP's OSZICAR for N, on the final 8×8×7 k-mesh:
       N       E                     dE             d eps       ncg     rms          rms(c)
DAV:   1    -0.361053631911E+02   -0.36105E+02   -0.62533E-01  2880   0.129E+01    0.654E-01
DAV:   2    -0.361016075789E+02    0.37556E-02   -0.13183E-02  3856   0.107E+00    0.344E-01
DAV:   3    -0.361016013554E+02    0.62235E-05   -0.34395E-03  4232   0.624E-01    0.723E-02
DAV:   4    -0.361016443095E+02   -0.42954E-04   -0.12937E-04  4576   0.113E-01    0.242E-02
DAV:   5    -0.361016557735E+02   -0.11464E-04   -0.96922E-06  3792   0.270E-02    0.373E-03
DAV:   6    -0.361016569957E+02   -0.12222E-05   -0.75123E-07  3240   0.107E-02    0.120E-03
DAV:   7    -0.361016577175E+02   -0.72180E-06   -0.36364E-07  3216   0.700E-03
   1 F= -.36101658E+02 E0= -.36101658E+02  d E =-.258981E-11

The lowest states of the two searches for Zr5Se4Cl12, in the potential:
group  atoms  Å³/atom  meV/atom
P1        42    30.22       0.0
P1        42    30.36       0.7
P1        42    30.45       1.1
P1        42    30.36       1.1
P-1       42    30.32       1.7
P1        42    30.49       1.7
P1        42    27.12      21.3
P1        42    26.48      22.1
P1        42    27.07      22.3
P1        42    26.68      22.6
P1        42    26.51      23.6
P1        42    26.53      23.7

The lowest of them:
P1; a 6.362, b 11.240, c 18.313, α 102.5, β 96.4, γ 91.2
Zr 0.464 0.268 0.342
Zr 0.433 0.589 0.339
Zr 0.532 0.714 0.667
Zr 0.564 0.392 0.669
Zr 0.671 0.175 0.006
Zr 0.962 0.766 0.339
Zr 0.935 0.090 0.342
Zr 0.035 0.215 0.668
Zr 0.061 0.891 0.667
Zr 0.164 0.961 0.007
Se 0.866 0.351 0.588
Se 0.636 0.467 0.422
Se 0.130 0.631 0.420
Se 0.361 0.515 0.587
Se 0.362 0.848 0.586
Se 0.137 0.964 0.421
Se 0.633 0.132 0.423
Se 0.860 0.017 0.587
Cl 0.733 0.217 0.253
Cl 0.284 0.399 0.251
Cl 0.713 0.582 0.758
Cl 0.263 0.764 0.756
Cl 0.715 0.598 0.249
Cl 0.995 0.795 0.922
Cl 0.859 0.693 0.598
Cl 0.137 0.288 0.411
Cl 0.847 0.336 0.093
Cl 0.508 0.278 0.921
Cl 0.463 0.970 0.930
Cl 0.969 0.110 0.930
Cl 0.227 0.714 0.249
Cl 0.783 0.902 0.251
Cl 0.216 0.079 0.757
Cl 0.770 0.266 0.758
Cl 0.221 0.098 0.253
Cl 0.774 0.886 0.756
Cl 0.363 0.194 0.599
Cl 0.634 0.788 0.408
Cl 0.861 0.022 0.081
Cl 0.367 0.168 0.081
Cl 0.280 0.384 0.758
Cl 0.332 0.864 0.094
Zr has 4 or 6 Cl at 2.31–2.66 Å.

The lowest states of the two searches for ZrSeCl2, in the potential:
group    atoms  Å³/atom  meV/atom
C2/m         8    26.05       0.0
C2/m         8    26.06       0.0
C2/m        16    26.12       0.2
C2/m         8    27.15       0.3
C2/m         8    27.14       0.3
Pnma        16    26.16       0.9
P212121     16    26.16       0.9
C2/m         8    27.05       1.4
C2/m        16    26.23       2.0
Cmc21       16    26.23       2.1
C2/m         8    26.40       2.1
C2/m         8    27.29       2.4

The lowest of them:
C2/m; a 13.547, b 3.708, c 8.628, α 90.0, β 105.9, γ 90.0
Zr 4i 0.650 0.000 0.826
Se 4i 0.639 0.500 0.036
Cl 4i 0.808 0.000 0.353
Cl 4i 0.975 0.500 0.693
Zr has 3 Cl at 2.33–2.57 Å.

The lowest states of the two searches for Zr2SeCl6, in the potential:
group  atoms  Å³/atom  meV/atom
C2/m      18    27.00       0.0
C2/m      18    26.91       1.1
P-1       18    27.04       2.3
C2        18    26.89       2.5
P-1       18    27.57       8.0
P1        18    27.29      11.7
P-1       18    28.90      11.9
P-1       18    26.57      13.1
P-1       18    29.23      15.4
P1        18    27.23      24.5
P1        18    27.06      27.6
P1        18    27.03      29.9

The lowest of them:
C2/m; a 6.219, b 26.357, c 6.242, α 90.0, β 108.2, γ 90.0
Zr 4g 0.500 0.158 0.000
Zr 4g 0.000 0.066 0.000
Se 4i 0.231 0.000 0.269
Cl 8j 0.732 0.213 0.255
Cl 8j 0.751 0.140 0.764
Cl 8j 0.741 0.082 0.231
Zr has 4 or 6 Cl at 2.31–2.65 Å.

The lowest states of the two searches for Zr3Se2Cl8, in the potential:
group  atoms  Å³/atom  meV/atom
P1        13    26.75       0.0
P1        13    27.00       1.0
P1        13    27.05       2.0
P-1       13    27.37       2.8
P-1       13    27.38       2.8
P1        13    27.13       2.9
P-1       13    27.25       3.7
P1        13    26.95       3.8
P1        26    27.34       3.8
P-1       13    27.43       4.6
P-1       13    27.50       6.0
P-1       26    27.50       6.2

The lowest of them:
P1; a 6.011, b 6.388, c 9.574, α 71.1, β 89.8, γ 89.4
Zr 0.488 0.931 0.165
Zr 0.508 0.280 0.413
Zr 0.506 0.710 0.638
Se 0.250 0.976 0.402
Se 0.762 0.046 0.604
Cl 0.250 0.755 0.807
Cl 0.728 0.240 0.197
Cl 0.266 0.405 0.587
Cl 0.726 0.647 0.396
Cl 0.760 0.454 0.785
Cl 0.764 0.848 0.019
Cl 0.248 0.163 0.997
Cl 0.274 0.586 0.204
Zr has 3 to 5 Cl at 2.30–2.76 Å.

The lowest states of the two searches for Zr3Se4Cl4, in the potential:
group  atoms  Å³/atom  meV/atom
C2/m      11    25.80       0.0
P2/m      11    25.86       0.9
P2/m      22    26.36       4.1
P2/m      11    26.19       4.9
C2/m      11    26.33       6.8
P1        44    25.98      13.1
P1        22    26.52      26.7
P-1       11    26.43      27.2
P-1       11    26.57      27.5
P-1       11    26.34      32.0
Pm        11    25.66      32.8
P2/m      11    26.38      34.3

The lowest of them:
C2/m; a 13.618, b 3.730, c 12.624, α 90.0, β 117.7, γ 90.0
Zr 4i 0.989 0.500 0.759
Zr 2c 0.000 0.000 0.500
Se 4i 0.133 0.000 0.395
Se 4i 0.126 0.500 0.654
Cl 4i 0.380 0.000 0.857
Cl 4i 0.883 0.000 0.108
Zr has 0 or 3 Cl at 2.34–2.57 Å.

The lowest states of the two searches for ZrSe2Cl2, in the potential:
group  atoms  Å³/atom  meV/atom
C2/m      10    24.40       0.0
C2/m      10    24.40       0.0
P-1       10    24.96       3.1
P-1       10    24.97       3.1
C2/c      20    24.98       3.2
Cmc21     10    23.90      32.0
Cmc21     10    23.89      32.0
P1        30    25.20      40.0
Cc        10    24.80      41.6
Cc        10    24.81      41.6
Cm        30    23.93      42.5
P1        30    24.80      44.2

The lowest of them:
C2/m; a 6.443, b 12.111, c 6.776, α 90.0, β 112.7, γ 90.0
Zr 4g 0.000 0.145 0.000
Se 4i 0.859 0.000 0.660
Se 4i 0.351 0.000 0.129
Cl 8j 0.779 0.215 0.237
Zr has 4 Cl at 2.55–2.66 Å; Se–Se contacts of 2.32 Å.

The lowest states of the two searches for ZrSeCl3, in the potential:
group  atoms  Å³/atom  meV/atom
P2/c      20    27.90       0.0
Pc        20    27.91       0.0
P-1       20    27.21      17.8
P-1       20    26.91      19.9
P-1       20    27.57      22.5
P-1       20    27.39      22.5
P-1       20    27.30      22.6
P1        20    26.82      23.5
P1        20    27.71      32.5
P2        20    27.45      34.5
P2        20    27.46      34.5
P1        20    26.94      36.9

The lowest of them:
Pc; a 6.306, b 7.143, c 12.841, α 90.0, β 105.3, γ 90.0
Zr 2a 0.438 0.153 0.124
Zr 2a 0.190 0.154 0.352
Se 2a 0.487 0.381 0.298
Se 2a 0.141 0.381 0.177
Cl 2a 0.019 0.378 0.436
Cl 2a 0.314 0.100 0.738
Cl 2a 0.531 0.881 0.010
Cl 2a 0.814 0.032 0.238
Cl 2a 0.608 0.624 0.539
Cl 2a 0.096 0.883 0.466
Zr has 5 Cl at 2.34–2.59 Å; Se–Se contacts of 2.32 Å.

The lowest states of the two searches for Zr2NCl5, in the potential:
group  atoms  Å³/atom  meV/atom
P-1       16    24.50       0.0
P-1       16    24.51       0.0
P-1       32    23.66       7.1
P1        32    24.38      12.3
P-1       32    24.28      12.7
P-1       32    24.24      13.4
P1        32    24.46      15.2
P21       32    24.54      35.3
P21       32    22.78      36.7
P1        32    22.47      38.0
P1        16    24.46      39.7
P1        16    22.94      40.5

The lowest of them:
P-1; a 6.273, b 8.146, c 8.896, α 102.7, β 101.6, γ 111.6
Zr 2i 0.996 0.162 0.631
Zr 2i 0.447 0.068 0.803
N 2i 0.192 0.004 0.605
Cl 2i 0.684 0.900 0.711
Cl 2i 0.724 0.729 0.067
Cl 2i 0.765 0.566 0.414
Cl 2i 0.766 0.193 0.103
Cl 2i 0.242 0.665 0.248
Zr has 6 N/Cl at 1.95–2.70 Å.

The lowest states of the two searches for Zr2SeNCl3, in the potential:
group  atoms  Å³/atom  meV/atom
P-1       28    20.96       0.0
P-1       28    20.96       0.0
P2/c      56    21.04       0.6
C2/c      28    21.21       2.5
C2/c      28    21.27       3.0
Pnma      28    20.85       9.2
P21/c     28    20.85       9.2
P21/m     28    20.91       9.8
P1        14    21.03      18.1
Cm        14    21.26      20.1
P1        28    21.04      24.1
P1        28    21.05      27.8

The lowest of them:
P-1; a 5.739, b 9.681, c 11.644, α 114.3, β 90.0, γ 94.7
Zr 2i 0.911 0.636 0.890
Zr 2i 0.373 0.363 0.797
Zr 2i 0.589 0.364 0.297
Zr 2i 0.127 0.637 0.390
Se 2i 0.260 0.574 0.025
Se 2i 0.240 0.426 0.475
N 2i 0.127 0.500 0.750
N 2i 0.628 0.500 0.750
Cl 2i 0.797 0.825 0.112
Cl 2i 0.706 0.174 0.388
Cl 2i 0.828 0.829 0.411
Cl 2i 0.735 0.171 0.089
Cl 2i 0.764 0.830 0.814
Cl 2i 0.671 0.170 0.685
Zr has 5 N/Cl at 2.11–2.60 Å.

The lowest states of the two searches for Zr5Se4N4Cl12, in the potential:
group  atoms  Å³/atom  meV/atom
P1        50    27.81       0.0
P1        50    27.91       0.8
P1        50    27.87       0.9
P1        50    27.99       1.0
P1        25    25.94       1.5
P1        50    27.93       1.5
P1        25    26.65      13.0
P1        25    26.21      16.6
P1        50    26.71      18.9
P1        50    27.06      20.1
P1        50    26.97      22.3
P1        25    27.19      24.9

The lowest of them:
P1; a 7.243, b 12.347, c 16.234, α 106.0, β 94.5, γ 90.1
Zr 0.704 0.679 0.605
Zr 0.785 0.800 0.408
Zr 0.110 0.234 0.014
Zr 0.103 0.661 0.972
Zr 0.602 0.445 0.986
Zr 0.835 0.368 0.589
Zr 0.038 0.240 0.363
Zr 0.611 0.735 0.015
Zr 0.602 0.161 0.971
Zr 0.107 0.947 0.994
Se 0.837 0.287 0.913
Se 0.849 0.787 0.914
Se 0.861 0.604 0.069
Se 0.378 0.606 0.071
Se 0.336 0.789 0.915
Se 0.345 0.285 0.911
Se 0.364 0.108 0.072
Se 0.875 0.108 0.072
N 0.242 0.150 0.464
N 0.338 0.109 0.501
N 0.283 0.942 0.667
N 0.241 0.030 0.682
N 0.522 0.540 0.290
N 0.608 0.614 0.326
N 0.660 0.078 0.653
N 0.770 0.097 0.705
Cl 0.545 0.876 0.338
Cl 0.987 0.049 0.291
Cl 0.102 0.402 0.498
Cl 0.130 0.392 0.131
Cl 0.573 0.344 0.657
Cl 0.324 0.272 0.317
Cl 0.526 0.773 0.507
Cl 0.128 0.855 0.111
Cl 0.926 0.566 0.676
Cl 0.086 0.501 0.857
Cl 0.582 0.538 0.871
Cl 0.778 0.204 0.461
Cl 0.836 0.332 0.291
Cl 0.984 0.741 0.299
Cl 0.934 0.958 0.499
Cl 0.633 0.892 0.132
Cl 0.451 0.667 0.681
Cl 0.859 0.837 0.694
Cl 0.631 0.480 0.503
Cl 0.621 0.358 0.106
Cl 0.052 0.286 0.666
Cl 0.579 0.001 0.855
Cl 0.083 0.037 0.876
Cl 0.941 0.670 0.489
Zr has 1 to 6 Cl at 2.31–2.66 Å; N–N contacts of 1.10 Å.

The lowest states of the two searches for XeN2, in the potential:
group  atoms  Å³/atom  meV/atom
Ibca      12    33.99       0.0
Cc        12    33.94       0.0
P1        24    34.30       0.3
P21       12    34.26       0.4
Cc        12    34.26       0.4
P1        24    34.31       0.5
P1        48    34.12       0.5
Pc        12    34.34       0.6
Cc        12    34.38       0.7
P1        24    34.17       1.2
P1        48    34.51       1.3
P1        48    34.55       1.4

The lowest of them:
Ibca; a 5.982, b 6.055, c 22.521, α 90.0, β 90.0, γ 90.0
Xe 8e 0.000 0.750 0.820
N 16f 0.940 0.681 0.554
N–N contacts of 1.10 Å.

The lowest states of the two searches for XeN4, in the potential:
group  atoms  Å³/atom  meV/atom
P1        20    29.04       0.0
P-1       10    28.21       1.4
C2/m      10    28.24       1.4
P-1       10    28.49       1.8
P-1       10    28.58       1.8
Ccce      10    29.08       1.9
Cmc21     10    29.07       1.9
P21       10    29.22       2.0
P1        20    28.66       2.1
P1        20    28.65       2.2
P1        20    28.67       2.2
P1        10    29.05       2.2

The lowest of them:
P1; a 5.948, b 5.952, c 16.894, α 79.9, β 80.6, γ 90.0
Xe 0.244 0.550 0.903
Xe 0.744 0.050 0.903
Xe 0.153 0.953 0.098
Xe 0.653 0.453 0.098
N 0.554 0.222 0.421
N 0.826 0.252 0.580
N 0.329 0.666 0.578
N 0.052 0.857 0.422
N 0.991 0.169 0.572
N 0.431 0.357 0.426
N 0.933 0.712 0.427
N 0.493 0.759 0.572
N 0.266 0.202 0.728
N 0.391 0.066 0.726
N 0.131 0.437 0.272
N 0.011 0.296 0.273
N 0.631 0.793 0.274
N 0.508 0.931 0.273
N 0.894 0.705 0.726
N 0.766 0.570 0.728
N–N contacts of 1.10 Å.
